# A search for the easiest sulfiding for S32: TlAgAs3AuO9

Its self-consistent runs, the preliminary ones and those for corrections included. Energies and band edges depend on the cutoff and k-points, and different programs and functionals share no zero
| Program | Functional | Cutoff (eV) | Cell | Å³/atom | k-points | Energy (eV) | Pressure (GPa) | Largest force (eV/Å) |
| --- | --- | --- | --- | --- | --- | --- | --- | --- |
| VASP | r2scan+rvv10 (spin) | 500 | Ag2As2O6 | 11.935 | 10 | −111.01856 |  | 0.0536 |
| VASP | r2scan+rvv10 | 600 | Ag2As2O6 | 11.796 | 10 | −111.06382 | −0.018 | 0.0088 |
| VASP | r2scan+rvv10 | 600 | Ag2As2O6 | 11.796 | 36 | −111.06503 | −0.004 | 0.0078 |
| VASP | r2scan+rvv10 | 600 | Ag2As2O6 | 11.796 | 35 | −111.06518 | −0.006 | 0.0077 |
| VASP | r2scan+rvv10 (spin) | 500 | As4O12Tl2 | 12.774 | 8 | −254.77823 |  | 0.0835 |
| VASP | r2scan+rvv10 | 600 | As4O12Tl2 | 12.585 | 8 | −254.80354 | −0.042 | 0.0147 |
| VASP | r2scan+rvv10 | 600 | As4O12Tl2 | 12.585 | 17 | −254.80524 | −0.008 | 0.0312 |
| VASP | r2scan+rvv10 | 600 | S1H2 | 650.000 | 1 | −14.82476 | −0.001 | 0.0002 |
| VASP | r2scan+rvv10 | 600 | O1H2 | 650.000 | 1 | −15.06426 | −0.002 | 0.0012 |
| VASP | r2scan+rvv10 (spin) | 500 | Ag1Au7 | 17.760 | 8 | −364.59059 |  | 0.0000 |
| VASP | r2scan+rvv10 | 600 | Ag1Au7 | 17.318 | 8 | −364.68703 | −0.033 | 0.0000 |
| VASP | r2scan+rvv10 (spin) | 500 | Ag1Au7 | 17.318 | 16 | −364.86104 |  | 0.0000 |
| VASP | r2scan+rvv10 | 500 | Ag1Au7 | 17.318 | 16 | −364.86104 |  | 0.0000 |
| VASP | r2scan+rvv10 | 600 | Ag1Au7 | 17.318 | 20 | −364.96499 | −0.861 | 0.0000 |
| VASP | r2scan+rvv10 (spin) | 500 | As8O12 | 16.687 | 10 | −209.26788 |  | 0.1628 |
| VASP | r2scan+rvv10 | 600 | As8O12 | 15.282 | 7 | −209.41395 | −0.110 | 0.0159 |
| VASP | r2scan+rvv10 | 600 | As8O12 | 15.282 | 29 | −209.41318 | −0.088 | 0.0160 |
| VASP | r2scan+rvv10 (spin) | 500 | Ag6S2O8 | 13.575 | 4 | −188.98162 |  | 0.0317 |
| VASP | r2scan+rvv10 | 600 | Ag6S2O8 | 13.483 | 3 | −189.14604 | −0.020 | 0.0076 |
| VASP | r2scan+rvv10 | 600 | Ag6S2O8 | 13.483 | 10 | −189.14861 | −0.009 | 0.0102 |
| VASP | r2scan+rvv10 (spin) | 500 | Ag1Au3 | 17.686 | 10 | −167.12751 |  | 0.0000 |
| VASP | r2scan+rvv10 | 600 | Ag1Au3 | 17.173 | 10 | −167.26592 | −0.049 | 0.0000 |
| VASP | r2scan+rvv10 (spin) | 500 | Ag1Au3 | 17.173 | 28 | −167.25252 |  | 0.0000 |
| VASP | r2scan+rvv10 | 500 | Ag1Au3 | 17.173 | 28 | −167.25252 |  | 0.0000 |
| VASP | r2scan+rvv10 | 600 | Ag1Au3 | 17.173 | 70 | −167.28476 | −0.105 | 0.0000 |
| VASP | r2scan+rvv10 (spin) | 500 | As8O16 | 14.056 | 9 | −237.00741 |  | 0.1662 |
| VASP | r2scan+rvv10 | 600 | As8O16 | 13.370 | 6 | −237.08658 | 0.085 | 0.0132 |
| VASP | r2scan+rvv10 | 600 | As8O16 | 13.370 | 18 | −237.09270 | 0.038 | 0.0136 |
| VASP | r2scan+rvv10 (spin) | 500 | As4S2O12 | 14.674 | 8 | −165.73799 |  | 0.1187 |
| VASP | r2scan+rvv10 | 600 | As4S2O12 | 13.930 | 8 | −165.86022 | 0.001 | 0.0128 |
| VASP | r2scan+rvv10 | 600 | As4S2O12 | 13.930 | 24 | −165.86057 | −0.071 | 0.0127 |

Further known sources of error: forms, sites, paths or phases that the search missed.
